# A search for the first reaction for S134: LiPa2Cr6CuO24

Its self-consistent runs, the preliminary ones and those for corrections included. Energies and band edges depend on the cutoff and k-points, and different programs and functionals share no zero
| Program | Functional | Cutoff (eV) | Cell | Å³/atom | k-points | Energy (eV) | Pressure (GPa) | Largest force (eV/Å) |
| --- | --- | --- | --- | --- | --- | --- | --- | --- |
| VASP | r2scan+rvv10 (spin) | 500 | O8 | 12.975 | 12 | −45.84282 |  | 0.6843 |
| VASP | r2scan+rvv10 (spin) | 600 | O8 | 16.454 | 12 | −46.56325 | 0.070 | 0.0352 |
| VASP | r2scan+rvv10 (spin) | 600 | O8 | 16.393 | 9 | −46.56359 | 0.007 | 0.0042 |
| VASP | r2scan+rvv10 | 500 | O8 | 16.393 | 9 | −40.87265 |  | 0.2181 |
| VASP | r2scan+rvv10 (spin) | 500 | O8 | 16.393 | 9 | −46.54343 |  | 0.1065 |
| VASP | r2scan+rvv10 (spin) | 500 | O8 | 16.393 | 9 | −46.54144 |  | 0.0978 |
| VASP | r2scan+rvv10 (spin) | 500 | O16 | 16.393 | 9 | −93.06972 |  | 0.0945 |
| VASP | r2scan+rvv10 (spin) | 500 | O16 | 16.393 | 10 | −93.08538 |  | 0.0902 |
| VASP | r2scan+rvv10 (spin) | 600 | O8 | 16.393 | 26 | −46.56325 | −0.108 | 0.0045 |
| VASP | r2scan+rvv10 (spin) | 500 | O8 | 12.975 | 24 | −45.84319 |  | 0.6848 |
| VASP | r2scan+rvv10 (spin) | 500 | O8 | 12.975 | 24 | −46.15198 |  | 0.6853 |
| VASP | r2scan+rvv10 (spin) | 500 | O16 | 12.975 | 22 | −92.15458 |  | 0.7489 |
| VASP | r2scan+rvv10 (spin) | 500 | Cr2O4 | 9.446 | 15 | −69.44684 |  | 0.5802 |
| VASP | r2scan+rvv10 (spin) | 600 | Cr2O4 | 9.347 | 24 | −69.55404 | 0.159 | 0.0104 |
| VASP | r2scan+rvv10 | 500 | Cr2O4 | 9.347 | 36 | −67.06453 |  | 0.4733 |
| VASP | r2scan+rvv10 (spin) | 500 | Cr2O4 | 9.347 | 36 | −69.50842 |  | 0.0402 |
| VASP | r2scan+rvv10 (spin) | 500 | Cr2O4 | 9.347 | 36 | −69.07031 |  | 0.0189 |
| VASP | r2scan+rvv10 (spin) | 500 | Cr4O8 | 9.347 | 27 | −138.33828 |  | 0.5509 |
| VASP | r2scan+rvv10 (spin) | 500 | Cr2O4 | 9.347 | 36 | −69.50250 |  | 0.0164 |
| VASP | r2scan+rvv10 (spin) | 500 | Cr4O8 | 9.347 | 28 | −138.38355 |  | 0.1858 |
| VASP | r2scan+rvv10 (spin) | 500 | Cr4O8 | 9.347 | 20 | −138.32255 |  | 0.5496 |
| VASP | r2scan+rvv10 (spin) | 500 | Cr2O4 | 10.667 | 33 | −68.79815 |  | 0.2760 |
| VASP | r2scan+rvv10 (spin) | 500 | Cr2O4 | 10.667 | 33 | −68.33418 |  | 0.6252 |
| VASP | r2scan+rvv10 (spin) | 500 | Cr4O8 | 10.667 | 18 | −136.88034 |  | 0.5672 |
| VASP | r2scan+rvv10 (spin) | 600 | Cr4O8 | 9.329 | 15 | −138.52762 | 0.014 | 0.0085 |
| VASP | r2scan+rvv10 (spin) | 600 | Cr2O4 | 9.347 | 90 | −69.55144 | 0.165 | 0.0389 |
| VASP | r2scan+rvv10 (spin) | 600 | Cr4O8 | 9.329 | 50 | −138.52613 | 0.019 | 0.0126 |
| VASP | r2scan+rvv10 (spin) | 500 | Pa2O5 | 13.580 | 10 | −209.53749 |  | 0.0322 |
| VASP | r2scan+rvv10 | 600 | Pa2O5 | 13.516 | 8 | −209.53889 | 0.076 | 0.0011 |
| VASP | r2scan+rvv10 | 600 | Pa2O5 | 13.516 | 35 | −209.53858 | 0.054 | 0.0018 |
| VASP | r2scan+rvv10 (spin) | 500 | Cr2Cu2O8 | 11.784 | 12 | −117.66604 |  | 0.3391 |
| VASP | r2scan+rvv10 (spin) | 600 | Cr2Cu2O8 | 11.363 | 18 | −117.73341 | −0.038 | 0.0253 |
| VASP | r2scan+rvv10 | 500 | Cr2Cu2O8 | 11.363 | 32 | −117.34736 |  | 0.2234 |
| VASP | r2scan+rvv10 (spin) | 500 | Cr2Cu2O8 | 11.363 | 32 | −117.71003 |  | 0.0407 |
| VASP | r2scan+rvv10 (spin) | 500 | Cr2Cu2O8 | 11.363 | 32 | −117.71237 |  | 0.3214 |
| VASP | r2scan+rvv10 (spin) | 500 | Cr2Cu2O8 | 11.363 | 32 | −117.71004 |  | 0.0414 |
| VASP | r2scan+rvv10 (spin) | 500 | Cr4Cu4O16 | 11.363 | 22 | −235.30460 |  | 0.0439 |
| VASP | r2scan+rvv10 (spin) | 500 | Cr2Cu2O8 | 12.967 | 24 | −116.40313 |  | 2.3623 |
| VASP | r2scan+rvv10 (spin) | 500 | Cr2Cu2O8 | 12.967 | 24 | −116.38294 |  | 2.1807 |
| VASP | r2scan+rvv10 (spin) | 500 | Cr2Cu2O8 | 12.967 | 24 | −116.40314 |  | 2.3635 |
| VASP | r2scan+rvv10 (spin) | 600 | Cr2Cu2O8 | 11.456 | 12 | −117.76574 | −0.054 | 0.0134 |
| VASP | r2scan+rvv10 (spin) | 600 | Cr2Cu2O8 | 11.456 | 32 | −117.76653 | −0.036 | 0.0131 |
| VASP | r2scan+rvv10 (spin) | 500 | Li4Cr4O14 | 13.058 | 9 | −206.85701 |  | 0.4272 |
| VASP | r2scan+rvv10 | 600 | Li4Cr4O14 | 12.621 | 6 | −207.03394 | −0.110 | 0.0251 |
| VASP | r2scan+rvv10 | 600 | Li4Cr4O14 | 12.621 | 24 | −207.03532 | −0.237 | 0.0273 |
| VASP | r2scan+rvv10 (spin) | 500 | Mg4O8 | 9.434 | 8 | −85.56784 |  | 0.1088 |
| VASP | r2scan+rvv10 | 600 | Mg4O8 | 9.289 | 6 | −85.58660 | 0.085 | 0.0065 |
| VASP | r2scan+rvv10 | 600 | Mg4O8 | 9.289 | 22 | −85.58614 | 0.089 | 0.0067 |
| VASP | r2scan+rvv10 (spin) | 500 | Mg1O1 | 9.263 | 16 | −15.89598 |  | 0.0000 |
| VASP | r2scan+rvv10 | 600 | Mg1O1 | 9.173 | 16 | −15.89379 | 0.041 | 0.0000 |
| VASP | r2scan+rvv10 | 600 | Mg1O1 | 9.173 | 47 | −15.89402 | 0.042 | 0.0000 |
| VASP | r2scan+rvv10 (spin) | 500 | Mg12O12 | 9.341 | 7 | −189.66485 |  | 0.0317 |
| VASP | r2scan+rvv10 | 600 | Mg12O12 | 9.227 | 6 | −189.64492 | 0.024 | 0.0032 |
| VASP | r2scan+rvv10 | 600 | Mg12O12 | 9.227 | 14 | −189.64770 | 0.016 | 0.0028 |
| VASP | r2scan+rvv10 (spin) | 500 | Mg8O8 | 9.372 | 8 | −126.07959 |  | 0.0653 |
| VASP | r2scan+rvv10 | 600 | Mg8O8 | 9.251 | 8 | −126.07333 | 0.035 | 0.0068 |
| VASP | r2scan+rvv10 | 600 | Mg8O8 | 9.251 | 21 | −126.07379 | 0.041 | 0.0067 |
| VASP | r2scan+rvv10 (spin) | 500 | Mg2Cr2O8 | 12.105 | 12 | −114.91632 |  | 0.3746 |
| VASP | r2scan+rvv10 | 600 | Mg2Cr2O8 | 11.791 | 10 | −114.98255 | 0.084 | 0.0119 |
| VASP | r2scan+rvv10 | 600 | Mg2Cr2O8 | 11.791 | 32 | −114.98269 | 0.075 | 0.0132 |
| VASP | r2scan+rvv10 (spin) | 500 | Cr2O4 | 9.461 | 24 | −69.47463 |  | 0.1283 |
| VASP | r2scan+rvv10 (spin) | 600 | Cr2O4 | 9.354 | 35 | −69.55399 | −0.038 | 0.0063 |
| VASP | r2scan+rvv10 | 500 | Cr2O4 | 9.354 | 54 | −67.06571 |  | 0.4992 |
| VASP | r2scan+rvv10 (spin) | 500 | Cr2O4 | 9.354 | 54 | −69.51106 |  | 0.0340 |
| VASP | r2scan+rvv10 (spin) | 500 | Cr2O4 | 9.354 | 54 | −69.06635 |  | 0.0327 |
| VASP | r2scan+rvv10 (spin) | 500 | Cr4O8 | 9.354 | 27 | −138.34040 |  | 0.5396 |
| VASP | r2scan+rvv10 (spin) | 500 | Cr2O4 | 9.354 | 54 | −69.50243 |  | 0.0241 |
| VASP | r2scan+rvv10 (spin) | 500 | Cr4O8 | 9.354 | 35 | −138.38246 |  | 0.1920 |
| VASP | r2scan+rvv10 (spin) | 500 | Cr2O4 | 9.354 | 56 | −69.50778 |  | 0.0486 |
| VASP | r2scan+rvv10 (spin) | 500 | Cr4O8 | 9.354 | 30 | −138.32632 |  | 0.5345 |
| VASP | r2scan+rvv10 (spin) | 500 | Cr2O4 | 10.674 | 48 | −68.79099 |  | 0.2786 |
| VASP | r2scan+rvv10 (spin) | 500 | Cr2O4 | 10.674 | 48 | −68.32617 |  | 0.6132 |
| VASP | r2scan+rvv10 (spin) | 500 | Cr4O8 | 10.674 | 26 | −136.86801 |  | 0.5655 |
| VASP | r2scan+rvv10 (spin) | 600 | Cr4O8 | 9.326 | 20 | −138.52358 | 0.124 | 0.0119 |
| VASP | r2scan+rvv10 (spin) | 600 | Cr2O4 | 9.354 | 144 | −69.55137 | −0.035 | 0.0465 |
| VASP | r2scan+rvv10 (spin) | 600 | Cr4O8 | 9.326 | 80 | −138.52582 | 0.091 | 0.0137 |
| VASP | r2scan+rvv10 (spin) | 500 | Li8Cr16O52 | 15.554 | 3 | −735.53833 |  | 0.7368 |
| VASP | r2scan+rvv10 | 600 | Li8Cr16O52 | 13.800 | 3 | −736.87916 | 0.013 | 0.0390 |
| VASP | r2scan+rvv10 | 600 | Li8Cr16O52 | 13.800 | 10 | −736.87890 | 0.002 | 0.0386 |
| VASP | r2scan+rvv10 (spin) | 500 | Li8Cr8O28 | 12.017 | 6 | −413.57593 |  | 0.5898 |
| VASP | r2scan+rvv10 | 600 | Li8Cr8O28 | 11.196 | 4 | −414.15884 | −0.019 | 0.0271 |
| VASP | r2scan+rvv10 | 600 | Li8Cr8O28 | 11.196 | 17 | −414.15630 | −0.040 | 0.0300 |
| VASP | r2scan+rvv10 (spin) | 500 | Mg1Cr2O7 | 18.038 | 8 | −97.71912 |  | 0.3129 |
| VASP | r2scan+rvv10 | 600 | Mg1Cr2O7 | 15.772 | 5 | −97.89550 | −0.048 | 0.0110 |
| VASP | r2scan+rvv10 | 600 | Mg1Cr2O7 | 15.739 | 5 | −97.89501 | −0.004 | 0.0015 |
| VASP | r2scan+rvv10 | 600 | Mg1Cr2O7 | 15.739 | 35 | −97.89523 | −0.048 | 0.0021 |
